# More states and competing phases in DFT: Ca3Sc2P4O16

DFT here is VASP in r²SCAN+rVV10.

P, as DFT relaxed it:
Cmce; a 3.304, b 10.678, c 4.450, α 90.0, β 90.0, γ 90.0
P 8f 0.000 0.599 0.915
P has 3 neighbours at 2.21–2.25 Å.

The relaxation of P on the coarser k-mesh, printed by the script:
step  energy/eV  volume/Å³  force/(eV/Å)  pressure/GPa  cycles
   1  -35.46003     81.965        0.1712         0.057       7
   2   -35.4673     80.334        0.1683         0.427       8
   3  -35.47439     78.387        0.0194         0.115       8
   4  -35.47451     78.504        0.0025         0.035       9

VASP's OSZICAR for P, on the final 11×8×6 k-mesh:
       N       E                     dE             d eps       ncg     rms          rms(c)
DAV:   1    -0.354702391484E+02   -0.35470E+02   -0.91799E-01  9256   0.538E+00    0.182E+00
DAV:   2    -0.354781950791E+02   -0.79559E-02   -0.37969E-02 11784   0.121E+00    0.149E+00
DAV:   3    -0.354811664546E+02   -0.29714E-02   -0.57113E-03  9752   0.481E-01    0.530E-01
DAV:   4    -0.354812878648E+02   -0.12141E-03   -0.80915E-04 10016   0.168E-01    0.149E-01
DAV:   5    -0.354812935261E+02   -0.56613E-05   -0.39955E-05 11144   0.343E-02    0.617E-02
DAV:   6    -0.354812937659E+02   -0.23982E-06   -0.21137E-06  8592   0.882E-03
   1 F= -.35481294E+02 E0= -.35481162E+02  d E =-.263908E-03

Sc2O3, as DFT relaxed it:
Ia-3; a 9.809, b 9.809, c 9.809, α 90.0, β 90.0, γ 90.0
Sc 8a 0.500 0.000 0.000
Sc 24d 0.214 0.000 0.750
O 48e 0.142 0.369 0.405
Sc has 6 O at 2.08–2.16 Å.

The relaxation of Sc2O3 on the coarser k-mesh, printed by the script:
step   energy/eV  volume/Å³  force/(eV/Å)  pressure/GPa  cycles
   1  -512.42629    475.107        0.0294        -1.174      12
   2  -512.43579    471.944        0.0026         0.037      13

VASP's OSZICAR for Sc2O3, on the final 4×4×4 k-mesh:
       N       E                     dE             d eps       ncg     rms          rms(c)
DAV:   1    -0.512775061571E+03   -0.51278E+03   -0.12448E+01  5672   0.186E+01    0.336E+00
DAV:   2    -0.512450550740E+03    0.32451E+00   -0.13327E+00  5864   0.111E+01    0.131E+00
DAV:   3    -0.512449064839E+03    0.14859E-02   -0.55643E-01  6120   0.322E+00    0.116E+00
DAV:   4    -0.512446967111E+03    0.20977E-02   -0.25833E-01  5880   0.259E+00    0.612E-01
DAV:   5    -0.512439682012E+03    0.72851E-02   -0.19667E-02  5344   0.927E-01    0.326E-01
DAV:   6    -0.512437639931E+03    0.20421E-02   -0.22573E-02  5880   0.573E-01    0.858E-02
DAV:   7    -0.512437649331E+03   -0.93996E-05   -0.19239E-03  5592   0.310E-01    0.367E-02
DAV:   8    -0.512437668441E+03   -0.19110E-04   -0.16102E-04  4608   0.735E-02    0.483E-02
DAV:   9    -0.512437630906E+03    0.37534E-04   -0.16923E-05  2752   0.465E-02    0.397E-02
DAV:  10    -0.512437599776E+03    0.31131E-04   -0.29879E-04  5088   0.729E-02    0.570E-03
DAV:  11    -0.512437602036E+03   -0.22605E-05   -0.24080E-05  2784   0.620E-02
   1 F= -.51243760E+03 E0= -.51243760E+03  d E =-.208235E-27
